# Ordering by a cluster expansion and Monte Carlo: TaVAu2O6

DFT here is VASP in r²SCAN+rVV10.

## The cells

The lattice of TaVAu2O6 (F2), in its primitive cell (Å, degrees and fractional coordinates), with the shared sites' fillings V 0.5, Ta 0.5
C2/m; a 5.290, b 5.759, c 9.257, α 108.1, β 102.2, γ 90.0
O 0.412 0.621 0.760
O 0.977 0.386 0.772
O 0.000 0.500 0.500
O 0.000 0.000 0.500
O 0.461 0.255 0.510
O 0.539 0.745 0.490
O 0.588 0.379 0.240
O 0.588 0.861 0.240
O 0.412 0.139 0.760
O 0.895 0.885 0.771
O 0.023 0.614 0.228
O 0.105 0.115 0.229
V/Ta 0.849 0.688 0.376
V/Ta 0.444 0.156 0.311
V/Ta 0.151 0.312 0.624
V/Ta 0.556 0.844 0.689
Au 0.000 0.500 0.000
Au 0.000 0.000 0.000
Au 0.500 0.745 0.000
Au 0.500 0.255 0.000

The last line of VASP's OSZICAR on the fine mesh, in eV for the primitive cell
F2-1, 20 atoms: 1 F= -.43921878E+03 E0= -.43921878E+03  d E =-.955627E-12
O2, 40 atoms: 1 F= -.87699787E+03 E0= -.87699787E+03  d E =-.135688E-18
O3, 40 atoms: 1 F= -.87699231E+03 E0= -.87698901E+03  d E =-.661500E-02
O4, 40 atoms: 1 F= -.87698175E+03 E0= -.87698175E+03  d E =-.152491E-11
O5, 40 atoms: 1 F= -.87694901E+03 E0= -.87694901E+03  d E =-.782829E-23
O6, 40 atoms: 1 F= -.87686870E+03 E0= -.87686603E+03  d E =-.533842E-02
O7, 40 atoms: 1 F= -.87686400E+03 E0= -.87686400E+03  d E =-.349549E-24
O8, 40 atoms: 1 F= -.87685552E+03 E0= -.87685134E+03  d E =-.837632E-02
O9, 20 atoms: 1 F= -.43778343E+03 E0= -.43778343E+03  d E =-.787308E-11
O10, 40 atoms: 1 F= -.87556493E+03 E0= -.87556492E+03  d E =-.460830E-05
O11, 40 atoms: 1 F= -.87552471E+03 E0= -.87552461E+03  d E =-.199534E-03
O12, 40 atoms: 1 F= -.87539743E+03 E0= -.87538846E+03  d E =-.179375E-01
O13, 20 atoms: 1 F= -.43769212E+03 E0= -.43769192E+03  d E =-.405547E-03

Orderings in DFT, in meV per atom from the lowest. Those without an earlier name are named O with their rank
| Ordering | Atoms | Space group | Volume (Å³/atom) | Gap in r²SCAN+rVV10 (eV) | DFT | Predicted with it left out |
| --- | --- | --- | --- | --- | --- | --- |
| F2-1 | 20 | C2/m | 13.32 | 0.831 | 0.00 | 2.81 |
| O2 | 40 | P1 | 13.21 | 0.435 | 35.99 | 35.36 |
| O3 | 40 | Cm | 13.22 | 0.000 | 36.21 | 36.88 |
| O4 | 40 | P1 | 13.20 | 0.370 | 36.40 | 35.63 |
| O5 | 40 | P1 | 13.23 | 0.422 | 37.21 | 35.43 |
| O6 | 40 | Cm | 13.23 | 0.000 | 39.29 | 40.42 |
| O7 | 40 | P1 | 13.24 | 0.449 | 39.34 | 38.10 |
| O8 | 40 | Cm | 13.22 | 0.000 | 39.66 | 38.92 |
| O9 | 20 | Cm | 13.11 | 0.178 | 71.77 | 74.52 |
| O10 | 40 | P1 | 13.05 | 0.151 | 71.82 | 71.46 |
| O11 | 40 | C2/m | 13.07 | 0.090 | 72.82 | 72.96 |
| O12 | 40 | Cm | 13.16 | 0.000 | 76.23 | 74.90 |
| O13 | 20 | Cm | 13.13 | 0.008 | 76.34 | 76.93 |

## The lowest new orderings as DFT relaxed them

O2: a 5.297, b 9.312, c 11.551, α 108.1, β 90.1, γ 101.9
O 0.586 0.246 0.184
O 0.029 0.228 0.305
O 0.999 0.499 0.246
O 0.984 0.499 0.503
O 0.529 0.497 0.374
O 0.465 0.500 0.121
O 0.417 0.749 0.309
O 0.423 0.752 0.063
O 0.582 0.239 0.425
O 0.127 0.231 0.052
O 0.984 0.774 0.190
O 0.873 0.763 0.440
Ta 0.164 0.622 0.150
V 0.555 0.689 0.422
Ta 0.838 0.375 0.340
V 0.446 0.308 0.072
Au 0.005 0.001 0.248
Au 0.990 0.993 0.498
Au 0.504 0.999 0.124
Au 0.499 0.993 0.369
O 0.591 0.243 0.698
O 0.020 0.244 0.810
O 0.985 0.498 0.753
O 0.993 0.498 0.991
O 0.548 0.501 0.872
O 0.454 0.516 0.629
O 0.414 0.758 0.814
O 0.405 0.755 0.562
O 0.594 0.249 0.933
O 0.096 0.225 0.559
O 0.983 0.786 0.697
O 0.884 0.770 0.941
Ta 0.153 0.628 0.659
V 0.568 0.691 0.920
V 0.852 0.381 0.844
Ta 0.441 0.308 0.580
Au 0.002 0.014 0.753
Au 0.004 0.001 0.998
Au 0.498 0.999 0.627
Au 0.503 0.004 0.874
Energy 35.99 meV per atom.

O3: a 5.768, b 9.712, c 10.617, α 110.3, β 90.0, γ 107.3
O 0.124 0.757 0.167
O 0.383 0.771 0.897
O 1.000 0.503 0.253
O 0.498 0.503 0.253
O 0.255 0.516 0.025
O 0.746 0.498 0.977
O 0.848 0.240 0.819
O 0.386 0.240 0.819
O 0.627 0.757 0.167
O 0.879 0.764 0.938
O 0.610 0.226 0.104
O 0.110 0.225 0.058
V 0.684 0.374 0.761
Ta 0.152 0.309 0.927
Ta 0.312 0.630 0.231
V 0.841 0.688 0.059
Au 0.496 0.999 1.000
Au 0.994 0.994 0.998
Au 0.250 0.995 0.747
Au 0.739 0.995 0.747
O 0.125 0.748 0.670
O 0.391 0.787 0.397
O 0.987 0.492 0.754
O 0.499 0.492 0.754
O 0.245 0.497 0.521
O 0.746 0.498 0.483
O 0.866 0.245 0.334
O 0.373 0.245 0.334
O 0.618 0.748 0.670
O 0.881 0.767 0.448
O 0.618 0.242 0.607
O 0.111 0.228 0.556
Ta 0.686 0.378 0.270
V 0.150 0.305 0.436
Ta 0.305 0.616 0.733
V 0.842 0.689 0.567
Au 0.504 0.013 0.502
Au 0.996 0.997 0.500
Au 0.249 0.001 0.249
Au 0.746 0.001 0.249
Energy 36.21 meV per atom.

O4: a 5.292, b 9.303, c 11.554, α 108.1, β 90.0, γ 101.8
O 0.417 0.754 0.567
O 0.997 0.763 0.691
O 0.009 0.508 0.508
O 0.010 0.503 0.743
O 0.453 0.500 0.624
O 0.535 0.502 0.376
O 0.585 0.250 0.437
O 0.589 0.242 0.195
O 0.418 0.748 0.806
O 0.876 0.770 0.444
O 0.032 0.233 0.312
O 0.116 0.231 0.556
Ta 0.843 0.382 0.350
V 0.433 0.311 0.576
V 0.156 0.621 0.655
V 0.557 0.694 0.425
Au 0.005 0.006 0.251
Au 0.998 0.000 0.499
Au 0.502 0.996 0.125
Au 0.500 0.003 0.374
O 0.413 0.753 0.058
O 0.980 0.780 0.191
O 0.995 0.496 0.997
O 0.992 0.502 0.249
O 0.461 0.513 0.127
O 0.537 0.495 0.871
O 0.589 0.237 0.922
O 0.585 0.246 0.684
O 0.411 0.758 0.315
O 0.879 0.762 0.936
O 0.027 0.221 0.799
O 0.096 0.225 0.055
Ta 0.845 0.373 0.836
Ta 0.442 0.306 0.075
Ta 0.159 0.626 0.154
V 0.560 0.688 0.917
Au 0.010 0.992 0.746
Au 0.994 0.992 0.996
Au 0.502 0.998 0.624
Au 0.504 0.991 0.867
Energy 36.40 meV per atom.

O5: a 7.842, b 7.841, c 9.301, α 84.7, β 68.6, γ 85.1
O 0.777 0.367 0.243
O 0.170 0.202 0.233
O 0.501 0.499 0.499
O 0.750 0.756 0.507
O 0.852 0.391 0.500
O 0.646 0.092 0.519
O 0.729 0.139 0.756
O 0.479 0.891 0.757
O 0.020 0.603 0.247
O 0.894 0.989 0.226
O 0.314 0.297 0.779
O 0.618 0.493 0.769
V 0.767 0.918 0.622
V 0.793 0.352 0.692
Ta 0.738 0.581 0.377
Ta 0.702 0.138 0.313
Au 0.244 0.250 0.005
Au 0.498 0.498 1.000
Au 0.374 0.874 0.000
Au 0.621 0.123 0.997
O 0.270 0.854 0.248
O 0.685 0.708 0.224
O 0.988 0.990 0.508
O 0.250 0.246 0.501
O 0.360 0.892 0.499
O 0.143 0.604 0.499
O 0.225 0.644 0.753
O 0.978 0.396 0.752
O 0.508 0.099 0.244
O 0.382 0.501 0.231
O 0.807 0.804 0.767
O 0.121 0.996 0.764
Ta 0.261 0.424 0.626
V 0.301 0.857 0.692
Ta 0.227 0.069 0.381
V 0.204 0.640 0.308
Au 0.746 0.754 0.995
Au 0.005 0.996 0.994
Au 0.875 0.379 0.997
Au 0.122 0.623 1.000
Energy 37.21 meV per atom.

O6: a 5.776, b 9.303, c 10.604, α 101.7, β 90.0, γ 108.1
O 0.619 0.759 0.207
O 0.391 0.775 0.490
O 0.506 0.498 0.002
O 0.998 0.498 0.002
O 0.253 0.501 0.234
O 0.744 0.482 0.278
O 0.376 0.246 0.297
O 0.876 0.246 0.297
O 0.146 0.759 0.207
O 0.890 0.775 0.458
O 0.613 0.220 0.006
O 0.118 0.230 0.066
V 0.693 0.380 0.426
V 0.157 0.308 0.225
Ta 0.314 0.622 0.080
Ta 0.847 0.689 0.287
Au 0.500 0.994 0.996
Au 0.003 0.000 1.000
Au 0.752 0.005 0.251
Au 0.259 0.005 0.250
O 0.624 0.750 0.706
O 0.387 0.769 0.983
O 0.509 0.495 0.498
O 0.991 0.495 0.498
O 0.252 0.499 0.730
O 0.753 0.500 0.768
O 0.377 0.244 0.788
O 0.872 0.244 0.788
O 0.132 0.750 0.706
O 0.888 0.770 0.936
O 0.620 0.235 0.503
O 0.121 0.236 0.557
Ta 0.689 0.372 0.917
V 0.156 0.307 0.716
Ta 0.312 0.619 0.577
V 0.848 0.691 0.778
Au 0.506 0.005 0.498
Au 0.006 0.006 0.505
Au 0.748 0.997 0.748
Au 0.255 0.997 0.748
Energy 39.29 meV per atom.

O7: a 7.839, b 7.845, c 9.313, α 84.8, β 68.4, γ 85.1
O 0.779 0.367 0.239
O 0.181 0.203 0.222
O 0.492 0.489 0.503
O 0.746 0.746 0.508
O 0.855 0.387 0.499
O 0.636 0.101 0.517
O 0.728 0.143 0.758
O 0.473 0.890 0.761
O 0.017 0.603 0.249
O 0.896 0.988 0.229
O 0.310 0.305 0.762
O 0.620 0.494 0.767
Ta 0.756 0.923 0.633
V 0.801 0.357 0.691
Ta 0.735 0.575 0.380
Ta 0.704 0.141 0.309
Au 0.247 0.254 0.992
Au 0.499 0.500 0.997
Au 0.371 0.874 0.005
Au 0.621 0.124 0.999
O 0.269 0.855 0.251
O 0.673 0.709 0.236
O 0.995 0.001 0.504
O 0.254 0.255 0.501
O 0.354 0.895 0.501
O 0.150 0.597 0.499
O 0.226 0.639 0.751
O 0.985 0.396 0.748
O 0.511 0.099 0.242
O 0.381 0.501 0.228
O 0.812 0.793 0.784
O 0.117 0.995 0.767
V 0.271 0.417 0.616
V 0.293 0.852 0.692
Ta 0.230 0.075 0.377
V 0.203 0.638 0.311
Au 0.743 0.750 0.009
Au 0.003 0.994 0.997
Au 0.879 0.380 0.991
Au 0.123 0.623 0.998
Energy 39.34 meV per atom.

O8: a 5.772, b 9.306, c 10.605, α 101.9, β 90.0, γ 108.1
O 0.628 0.755 0.213
O 0.390 0.775 0.481
O 0.501 0.497 0.005
O 0.001 0.497 0.005
O 0.253 0.501 0.240
O 0.754 0.502 0.274
O 0.382 0.247 0.296
O 0.871 0.247 0.296
O 0.133 0.755 0.213
O 0.887 0.769 0.445
O 0.611 0.217 0.008
O 0.120 0.235 0.067
V 0.691 0.376 0.421
V 0.157 0.309 0.227
Ta 0.314 0.623 0.088
V 0.848 0.691 0.286
Au 0.499 0.993 0.998
Au 0.006 0.006 0.005
Au 0.751 0.002 0.251
Au 0.257 0.002 0.251
O 0.614 0.755 0.699
O 0.387 0.768 0.990
O 0.511 0.495 0.494
O 0.989 0.495 0.494
O 0.252 0.499 0.724
O 0.745 0.483 0.770
O 0.373 0.244 0.791
O 0.876 0.244 0.791
O 0.147 0.755 0.699
O 0.890 0.774 0.950
O 0.621 0.236 0.504
O 0.118 0.230 0.558
Ta 0.690 0.373 0.922
V 0.157 0.308 0.717
Ta 0.312 0.619 0.567
Ta 0.848 0.690 0.778
Au 0.506 0.006 0.495
Au 0.003 0.999 0.500
Au 0.749 0.001 0.748
Au 0.258 0.001 0.748
Energy 39.66 meV per atom.

O9: a 5.299, b 5.748, c 9.289, α 108.0, β 102.2, γ 90.0
O 0.405 0.628 0.753
O 0.982 0.392 0.784
O 0.980 0.503 0.496
O 0.980 0.993 0.496
O 0.456 0.259 0.518
O 0.536 0.749 0.497
O 0.602 0.392 0.243
O 0.602 0.850 0.243
O 0.405 0.125 0.753
O 0.876 0.882 0.764
O 0.034 0.623 0.247
O 0.110 0.113 0.226
V 0.855 0.689 0.378
Ta 0.456 0.156 0.312
Ta 0.151 0.313 0.626
V 0.557 0.843 0.687
Au 0.007 0.507 0.014
Au 0.994 0.997 0.995
Au 0.501 0.745 0.998
Au 0.501 0.253 0.998
Energy 71.77 meV per atom.

O10: a 7.769, b 7.842, c 9.217, α 86.7, β 68.8, γ 86.7
O 0.779 0.358 0.252
O 0.178 0.212 0.217
O 0.502 0.490 0.509
O 0.739 0.736 0.501
O 0.862 0.407 0.504
O 0.650 0.105 0.497
O 0.732 0.141 0.747
O 0.473 0.883 0.736
O 0.001 0.612 0.263
O 0.874 0.002 0.225
O 0.326 0.276 0.755
O 0.618 0.488 0.778
Ta 0.757 0.923 0.626
V 0.803 0.360 0.693
V 0.727 0.573 0.384
V 0.705 0.147 0.307
Au 0.252 0.242 0.986
Au 0.496 0.494 0.010
Au 0.377 0.876 0.981
Au 0.623 0.126 0.995
O 0.281 0.875 0.224
O 0.677 0.682 0.244
O 0.005 0.977 0.487
O 0.233 0.275 0.502
O 0.368 0.913 0.465
O 0.171 0.640 0.544
O 0.238 0.597 0.780
O 0.985 0.392 0.760
O 0.517 0.127 0.240
O 0.374 0.512 0.242
O 0.800 0.797 0.783
O 0.102 0.978 0.761
V 0.280 0.415 0.631
Ta 0.279 0.820 0.666
Ta 0.236 0.094 0.371
Ta 0.193 0.667 0.333
Au 0.741 0.741 0.013
Au 0.992 0.994 0.993
Au 0.877 0.372 0.005
Au 0.121 0.611 0.019
Energy 71.82 meV per atom.

O11: a 5.736, b 9.281, c 10.572, α 101.8, β 90.0, γ 108.0
O 0.620 0.759 0.947
O 0.393 0.780 0.241
O 0.500 0.504 0.756
O 0.011 0.504 0.756
O 0.265 0.524 0.979
O 0.741 0.476 0.021
O 0.387 0.241 0.053
O 0.861 0.241 0.053
O 0.146 0.759 0.947
O 0.889 0.772 0.197
O 0.613 0.220 0.759
O 0.117 0.228 0.803
V 0.692 0.376 0.176
Ta 0.162 0.317 0.976
V 0.315 0.624 0.824
Ta 0.845 0.683 0.024
Au 0.498 0.990 0.748
Au 0.002 0.997 0.746
Au 0.748 0.000 0.000
Au 0.258 0.000 0.000
O 0.625 0.751 0.457
O 0.383 0.759 0.737
O 0.507 0.496 0.244
O 0.996 0.496 0.244
O 0.254 0.501 0.480
O 0.753 0.499 0.520
O 0.381 0.249 0.543
O 0.874 0.249 0.543
O 0.132 0.751 0.457
O 0.887 0.766 0.689
O 0.624 0.241 0.263
O 0.120 0.234 0.311
Ta 0.692 0.378 0.673
V 0.158 0.310 0.470
Ta 0.314 0.622 0.327
V 0.848 0.690 0.530
Au 0.508 0.010 0.252
Au 0.005 0.003 0.254
Au 0.750 0.000 0.500
Au 0.256 0.000 0.500
Energy 72.82 meV per atom.

O12: a 5.749, b 9.705, c 10.641, α 110.8, β 90.0, γ 107.2
O 0.146 0.757 0.184
O 0.386 0.778 0.901
O 0.995 0.499 0.245
O 0.498 0.499 0.245
O 0.248 0.502 0.026
O 0.738 0.482 0.973
O 0.872 0.245 0.833
O 0.367 0.245 0.833
O 0.605 0.757 0.184
O 0.884 0.774 0.946
O 0.616 0.237 0.111
O 0.114 0.234 0.060
Ta 0.682 0.369 0.767
V 0.153 0.312 0.941
V 0.305 0.616 0.239
Ta 0.842 0.689 0.076
Au 0.501 0.007 0.007
Au 0.999 0.004 0.003
Au 0.250 0.002 0.752
Au 0.746 0.002 0.752
O 0.140 0.758 0.670
O 0.372 0.750 0.395
O 0.992 0.498 0.746
O 0.500 0.498 0.746
O 0.249 0.504 0.517
O 0.737 0.480 0.458
O 0.871 0.246 0.321
O 0.369 0.246 0.321
O 0.612 0.758 0.670
O 0.885 0.776 0.430
O 0.602 0.210 0.602
O 0.115 0.236 0.549
V 0.690 0.385 0.260
V 0.153 0.311 0.426
Ta 0.309 0.624 0.733
Ta 0.841 0.687 0.556
Au 0.488 0.982 0.497
Au 0.001 0.007 0.496
Au 0.255 0.003 0.253
Au 0.743 0.003 0.253
Energy 76.23 meV per atom.

O13: a 5.291, b 5.768, c 9.259, α 108.2, β 101.5, γ 90.0
O 0.402 0.613 0.756
O 0.960 0.386 0.770
O 0.997 0.509 0.494
O 0.997 0.986 0.494
O 0.465 0.252 0.503
O 0.552 0.741 0.480
O 0.592 0.373 0.246
O 0.592 0.874 0.246
O 0.403 0.144 0.756
O 0.905 0.888 0.775
O 0.004 0.617 0.232
O 0.128 0.119 0.237
V 0.848 0.690 0.378
V 0.448 0.156 0.310
Ta 0.147 0.310 0.619
Ta 0.563 0.844 0.687
Au 0.986 0.502 0.002
Au 0.007 0.004 0.007
Au 0.496 0.749 0.004
Au 0.496 0.257 0.004
Energy 76.34 meV per atom.

## Every temperature

Canonical Monte Carlo (mchammer), cooling 16 boxes of 12×6×6 cells with 1728 shared sites, for about 187 kept sweeps at each temperature. Energies are from the lowest ordering in DFT, and ± is the standard error over the boxes. Vibrations are left out. The random limit has 74.11 meV per atom (± 1.30 over refits, for its height over the lowest ordering's fitted energy), and an entropy of 0.1386 k per atom, from which the rest is integrated. Its error grows on cooling, and can take it below zero
| T (K) | Energy (meV/atom) | Heat capacity (k per shared site) | Entropy (k/atom) | Free energy (meV/atom) |
| --- | --- | --- | --- | --- |
| 40000 | 65.89 ± 0.06 | 0.011 ± 0.000 | 0.1374 | −407.84 |
| 16000 | 54.68 ± 0.07 | 0.064 ± 0.002 | 0.1317 | −126.97 |
| 9000 | 41.69 ± 0.04 | 0.161 ± 0.006 | 0.1187 | −50.34 |
| 6000 | 29.89 ± 0.04 | 0.295 ± 0.013 | 0.0996 | −21.63 |
| 4000 | 17.57 ± 0.03 | 0.408 ± 0.011 | 0.0698 | −6.51 |
| 3869 | 16.60 ± 0.03 | 0.422 ± 0.015 | 0.0670 | −5.74 |
| 3714 | 15.50 ± 0.03 | 0.419 ± 0.011 | 0.0636 | −4.86 |
| 3559 | 14.33 ± 0.02 | 0.442 ± 0.009 | 0.0599 | −4.04 |
| 3405 | 13.22 ± 0.02 | 0.406 ± 0.010 | 0.0562 | −3.27 |
| 3250 | 12.07 ± 0.02 | 0.425 ± 0.008 | 0.0522 | −2.54 |
| 3095 | 10.93 ± 0.02 | 0.430 ± 0.010 | 0.0480 | −1.87 |
| 3000 | 10.20 ± 0.02 | 0.427 ± 0.012 | 0.0452 | −1.49 |
| 2940 | 9.79 ± 0.02 | 0.412 ± 0.010 | 0.0436 | −1.26 |
| 2786 | 8.70 ± 0.02 | 0.413 ± 0.011 | 0.0392 | −0.71 |
| 2631 | 7.63 ± 0.01 | 0.392 ± 0.015 | 0.0346 | −0.22 |
| 2476 | 6.58 ± 0.03 | 0.364 ± 0.013 | 0.0299 | 0.21 |
| 2400 | 6.11 ± 0.03 | 0.327 ± 0.016 | 0.0276 | 0.40 |
| 2000 | 3.89 ± 0.03 | 0.249 ± 0.025 | 0.0158 | 1.17 |
| 1700 | 2.77 ± 0.05 | 0.120 ± 0.021 | 0.0087 | 1.49 |
| 1450 | 2.17 ± 0.05 | 0.067 ± 0.007 | 0.0043 | 1.64 |
| 1200 | 1.84 ± 0.03 | 0.027 ± 0.011 | 0.0014 | 1.70 |
| 1050 | 1.74 ± 0.03 | 0.013 ± 0.006 | 0.0003 | 1.71 |
| 900 | 1.68 ± 0.02 | 0.002 ± 0.002 | −0.0004 | 1.71 |
| 780 | 1.67 ± 0.02 | 0.004 ± 0.004 | −0.0005 | 1.71 |
| 680 | 1.64 ± 0.02 | 0.001 ± 0.001 | −0.0011 | 1.70 |
| 600 | 1.63 ± 0.01 | 0.000 ± 0.000 | −0.0012 | 1.69 |
| 520 | 1.62 ± 0.01 | 0.010 ± 0.008 | −0.0015 | 1.68 |
| 450 | 1.61 ± 0.00 | 0.000 ± 0.000 | −0.0017 | 1.67 |
| 390 | 1.61 ± 0.00 | 0.000 ± 0.000 | −0.0017 | 1.66 |
| 340 | 1.61 ± 0.00 | 0.000 ± 0.000 | −0.0017 | 1.66 |
| 300 | 1.61 ± 0.00 | 0.000 ± 0.000 | −0.0017 | 1.65 |
| 260 | 1.61 ± 0.00 | 0.000 ± 0.000 | −0.0017 | 1.65 |
| 225 | 1.61 ± 0.00 | 0.000 ± 0.000 | −0.0017 | 1.64 |
| 195 | 1.61 ± 0.00 | 0.000 ± 0.000 | −0.0017 | 1.64 |
| 170 | 1.61 ± 0.00 | 0.000 ± 0.000 | −0.0017 | 1.63 |
| 145 | 1.61 ± 0.00 | 0.000 ± 0.000 | −0.0017 | 1.63 |
| 125 | 1.61 ± 0.00 | 0.000 ± 0.000 | −0.0017 | 1.63 |
| 105 | 1.61 ± 0.00 | 0.000 ± 0.000 | −0.0017 | 1.62 |
| 90 | 1.61 ± 0.00 | 0.000 ± 0.000 | −0.0017 | 1.62 |
| 75 | 1.61 ± 0.00 | 0.000 ± 0.000 | −0.0017 | 1.62 |
| 62 | 1.61 ± 0.00 | 0.000 ± 0.000 | −0.0017 | 1.62 |
| 50 | 1.61 ± 0.00 | 0.000 ± 0.000 | −0.0017 | 1.62 |
| 40 | 1.61 ± 0.00 | 0.000 ± 0.000 | −0.0017 | 1.61 |

Order of V/Ta in those boxes. α is the Warren–Cowley parameter of a shell, with its number of neighbours: negative where unlike neighbours are commoner than by chance. The strongest wave's share of the occupations' variance, and the correlation beyond a quarter of the box along each axis (a root mean square), are near 0 without long-range order. Both leave out the order that comes from each element's preference for kinds of site, which the next table has, so they are also 0 in a crystal that is fully ordered in that way
| T (K) | α at 3.45 Å (1) | α at 3.56 Å (2) | α at 3.75 Å (1) | α at 4.12 Å (1) | α at 4.34 Å (1) | Strongest wave | Far along a | Far along b | Far along c |
| --- | --- | --- | --- | --- | --- | --- | --- | --- | --- |
| 40000 | −0.009 | −0.017 | 0.013 | −0.011 | 0.017 | 0.013 | 0.02 | 0.03 | 0.03 |
| 16000 | −0.064 | −0.074 | 0.066 | −0.063 | 0.074 | 0.013 | 0.02 | 0.02 | 0.03 |
| 9000 | −0.189 | −0.202 | 0.192 | −0.188 | 0.201 | 0.011 | 0.02 | 0.02 | 0.02 |
| 6000 | −0.361 | −0.372 | 0.363 | −0.358 | 0.372 | 0.009 | 0.02 | 0.02 | 0.02 |
| 4000 | −0.597 | −0.603 | 0.598 | −0.595 | 0.603 | 0.005 | 0.01 | 0.01 | 0.01 |
| 3869 | −0.619 | −0.624 | 0.620 | −0.618 | 0.625 | 0.005 | 0.01 | 0.01 | 0.01 |
| 3714 | −0.644 | −0.649 | 0.644 | −0.642 | 0.648 | 0.005 | 0.01 | 0.01 | 0.01 |
| 3559 | −0.670 | −0.675 | 0.672 | −0.670 | 0.675 | 0.005 | 0.01 | 0.01 | 0.01 |
| 3405 | −0.696 | −0.700 | 0.697 | −0.695 | 0.700 | 0.004 | 0.01 | 0.01 | 0.01 |
| 3250 | −0.723 | −0.727 | 0.724 | −0.722 | 0.727 | 0.004 | 0.01 | 0.01 | 0.01 |
| 3095 | −0.752 | −0.755 | 0.752 | −0.751 | 0.755 | 0.003 | 0.01 | 0.01 | 0.01 |
| 3000 | −0.770 | −0.773 | 0.771 | −0.769 | 0.773 | 0.003 | 0.01 | 0.01 | 0.01 |
| 2940 | −0.781 | −0.783 | 0.781 | −0.780 | 0.783 | 0.003 | 0.01 | 0.01 | 0.01 |
| 2786 | −0.808 | −0.810 | 0.808 | −0.807 | 0.810 | 0.003 | 0.00 | 0.00 | 0.00 |
| 2631 | −0.835 | −0.837 | 0.836 | −0.835 | 0.837 | 0.002 | 0.00 | 0.00 | 0.00 |
| 2476 | −0.863 | −0.864 | 0.863 | −0.863 | 0.864 | 0.002 | 0.00 | 0.00 | 0.00 |
| 2400 | −0.876 | −0.877 | 0.876 | −0.875 | 0.876 | 0.002 | 0.00 | 0.00 | 0.00 |
| 2000 | −0.936 | −0.936 | 0.936 | −0.936 | 0.936 | 0.001 | 0.00 | 0.00 | 0.00 |
| 1700 | −0.967 | −0.967 | 0.967 | −0.967 | 0.967 | 0.000 | 0.00 | 0.00 | 0.00 |
| 1450 | −0.984 | −0.984 | 0.984 | −0.984 | 0.984 | 0.000 | 0.00 | 0.00 | 0.00 |
| 1200 | −0.993 | −0.993 | 0.993 | −0.993 | 0.993 | 0.000 | 0.00 | 0.00 | 0.00 |
| 1050 | −0.996 | −0.996 | 0.996 | −0.996 | 0.996 | 0.000 | 0.00 | 0.00 | 0.00 |
| 900 | −0.998 | −0.998 | 0.998 | −0.998 | 0.998 | 0.000 | 0.00 | 0.00 | 0.00 |
| 780 | −0.998 | −0.998 | 0.998 | −0.998 | 0.998 | 0.000 | 0.00 | 0.00 | 0.00 |
| 680 | −0.999 | −0.999 | 0.999 | −0.999 | 0.999 | 0.000 | 0.00 | 0.00 | 0.00 |
| 600 | −0.999 | −0.999 | 0.999 | −0.999 | 0.999 | 0.000 | 0.00 | 0.00 | 0.00 |
| 520 | −1.000 | −1.000 | 1.000 | −1.000 | 1.000 | 0.000 | 0.00 | 0.00 | 0.00 |
| 450 | −1.000 | −1.000 | 1.000 | −1.000 | 1.000 | 0.000 | 0.00 | 0.00 | 0.00 |
| 390 | −1.000 | −1.000 | 1.000 | −1.000 | 1.000 | 0.000 | 0.00 | 0.00 | 0.00 |
| 340 | −1.000 | −1.000 | 1.000 | −1.000 | 1.000 | 0.000 | 0.00 | 0.00 | 0.00 |
| 300 | −1.000 | −1.000 | 1.000 | −1.000 | 1.000 | 0.000 | 0.00 | 0.00 | 0.00 |
| 260 | −1.000 | −1.000 | 1.000 | −1.000 | 1.000 | 0.000 | 0.00 | 0.00 | 0.00 |
| 225 | −1.000 | −1.000 | 1.000 | −1.000 | 1.000 | 0.000 | 0.00 | 0.00 | 0.00 |
| 195 | −1.000 | −1.000 | 1.000 | −1.000 | 1.000 | 0.000 | 0.00 | 0.00 | 0.00 |
| 170 | −1.000 | −1.000 | 1.000 | −1.000 | 1.000 | 0.000 | 0.00 | 0.00 | 0.00 |
| 145 | −1.000 | −1.000 | 1.000 | −1.000 | 1.000 | 0.000 | 0.00 | 0.00 | 0.00 |
| 125 | −1.000 | −1.000 | 1.000 | −1.000 | 1.000 | 0.000 | 0.00 | 0.00 | 0.00 |
| 105 | −1.000 | −1.000 | 1.000 | −1.000 | 1.000 | 0.000 | 0.00 | 0.00 | 0.00 |
| 90 | −1.000 | −1.000 | 1.000 | −1.000 | 1.000 | 0.000 | 0.00 | 0.00 | 0.00 |
| 75 | −1.000 | −1.000 | 1.000 | −1.000 | 1.000 | 0.000 | 0.00 | 0.00 | 0.00 |
| 62 | −1.000 | −1.000 | 1.000 | −1.000 | 1.000 | 0.000 | 0.00 | 0.00 | 0.00 |
| 50 | −1.000 | −1.000 | 1.000 | −1.000 | 1.000 | 0.000 | 0.00 | 0.00 | 0.00 |
| 40 | −1.000 | −1.000 | 1.000 | −1.000 | 1.000 | 0.000 | 0.00 | 0.00 | 0.00 |

The three sizes side by side, as 4×4×4 / 6×6×4 / 12×6×6 cells, with about 2667 / 1709 / 187 kept sweeps at each temperature. A larger box whose energy stays above a smaller one's may have fallen out of equilibrium, and its entropy is then too high
| T (K) | Energy (meV/atom) | Heat capacity (k per shared site) | Strongest wave of V/Ta |
| --- | --- | --- | --- |
| 40000 | 65.83 / 65.84 / 65.89 | 0.01 / 0.01 / 0.01 | 0.07 / 0.04 / 0.01 |
| 16000 | 54.53 / 54.57 / 54.68 | 0.06 / 0.06 / 0.06 | 0.07 / 0.03 / 0.01 |
| 9000 | 41.56 / 41.64 / 41.69 | 0.17 / 0.17 / 0.16 | 0.06 / 0.03 / 0.01 |
| 6000 | 29.79 / 29.91 / 29.89 | 0.30 / 0.30 / 0.29 | 0.05 / 0.02 / 0.01 |
| 4000 | 17.38 / 17.48 / 17.57 | 0.42 / 0.41 / 0.41 | 0.03 / 0.01 / 0.01 |
| 3869 | 16.51 / 16.55 / 16.60 | 0.42 / 0.41 / 0.42 | 0.03 / 0.01 / 0.01 |
| 3714 | 15.30 / 15.41 / 15.50 | 0.42 / 0.43 / 0.42 | 0.02 / 0.01 / 0.00 |
| 3559 | 14.18 / 14.24 / 14.33 | 0.43 / 0.43 / 0.44 | 0.02 / 0.01 / 0.00 |
| 3405 | 13.06 / 13.14 / 13.22 | 0.44 / 0.43 / 0.41 | 0.02 / 0.01 / 0.00 |
| 3250 | 11.95 / 12.01 / 12.07 | 0.43 / 0.43 / 0.43 | 0.02 / 0.01 / 0.00 |
| 3095 | 10.75 / 10.81 / 10.93 | 0.43 / 0.43 / 0.43 | 0.02 / 0.01 / 0.00 |
| 3000 | 10.03 / 10.13 / 10.20 | 0.43 / 0.41 / 0.43 | 0.02 / 0.01 / 0.00 |
| 2940 | 9.54 / 9.69 / 9.79 | 0.42 / 0.40 / 0.41 | 0.01 / 0.01 / 0.00 |
| 2786 | 8.49 / 8.67 / 8.70 | 0.42 / 0.41 / 0.41 | 0.01 / 0.01 / 0.00 |
| 2631 | 7.41 / 7.55 / 7.63 | 0.40 / 0.39 / 0.39 | 0.01 / 0.01 / 0.00 |
| 2476 | 6.44 / 6.51 / 6.58 | 0.37 / 0.37 / 0.36 | 0.01 / 0.00 / 0.00 |
| 2400 | 5.86 / 6.03 / 6.11 | 0.37 / 0.35 / 0.33 | 0.01 / 0.00 / 0.00 |
| 2000 | 3.76 / 3.84 / 3.89 | 0.27 / 0.29 / 0.25 | 0.00 / 0.00 / 0.00 |
| 1700 | 2.50 / 2.66 / 2.77 | 0.18 / 0.19 / 0.12 | 0.00 / 0.00 / 0.00 |
| 1450 | 1.81 / 1.94 / 2.17 | 0.07 / 0.09 / 0.07 | 0.00 / 0.00 / 0.00 |
| 1200 | 1.61 / 1.71 / 1.84 | 0.00 / 0.05 / 0.03 | 0.00 / 0.00 / 0.00 |
| 1050 | 1.61 / 1.61 / 1.74 | 0.00 / 0.00 / 0.01 | 0.00 / 0.00 / 0.00 |
| 900 | 1.61 / 1.61 / 1.68 | 0.00 / 0.00 / 0.00 | 0.00 / 0.00 / 0.00 |
| 780 | 1.61 / 1.61 / 1.67 | 0.00 / 0.00 / 0.00 | 0.00 / 0.00 / 0.00 |
| 680 | 1.61 / 1.61 / 1.64 | 0.00 / 0.00 / 0.00 | 0.00 / 0.00 / 0.00 |
| 600 | 1.61 / 1.61 / 1.63 | 0.00 / 0.00 / 0.00 | 0.00 / 0.00 / 0.00 |
| 520 | 1.61 / 1.61 / 1.62 | 0.00 / 0.00 / 0.01 | 0.00 / 0.00 / 0.00 |
| 450 | 1.61 / 1.61 / 1.61 | 0.00 / 0.00 / 0.00 | 0.00 / 0.00 / 0.00 |
| 390 | 1.61 / 1.61 / 1.61 | 0.00 / 0.00 / 0.00 | 0.00 / 0.00 / 0.00 |
| 340 | 1.61 / 1.61 / 1.61 | 0.00 / 0.00 / 0.00 | 0.00 / 0.00 / 0.00 |
| 300 | 1.61 / 1.61 / 1.61 | 0.00 / 0.00 / 0.00 | 0.00 / 0.00 / 0.00 |
| 260 | 1.61 / 1.61 / 1.61 | 0.00 / 0.00 / 0.00 | 0.00 / 0.00 / 0.00 |
| 225 | 1.61 / 1.61 / 1.61 | 0.00 / 0.00 / 0.00 | 0.00 / 0.00 / 0.00 |
| 195 | 1.61 / 1.61 / 1.61 | 0.00 / 0.00 / 0.00 | 0.00 / 0.00 / 0.00 |
| 170 | 1.61 / 1.61 / 1.61 | 0.00 / 0.00 / 0.00 | 0.00 / 0.00 / 0.00 |
| 145 | 1.61 / 1.61 / 1.61 | 0.00 / 0.00 / 0.00 | 0.00 / 0.00 / 0.00 |
| 125 | 1.61 / 1.61 / 1.61 | 0.00 / 0.00 / 0.00 | 0.00 / 0.00 / 0.00 |
| 105 | 1.61 / 1.61 / 1.61 | 0.00 / 0.00 / 0.00 | 0.00 / 0.00 / 0.00 |
| 90 | 1.61 / 1.61 / 1.61 | 0.00 / 0.00 / 0.00 | 0.00 / 0.00 / 0.00 |
| 75 | 1.61 / 1.61 / 1.61 | 0.00 / 0.00 / 0.00 | 0.00 / 0.00 / 0.00 |
| 62 | 1.61 / 1.61 / 1.61 | 0.00 / 0.00 / 0.00 | 0.00 / 0.00 / 0.00 |
| 50 | 1.61 / 1.61 / 1.61 | 0.00 / 0.00 / 0.00 | 0.00 / 0.00 / 0.00 |
| 40 | 1.61 / 1.61 / 1.61 | 0.00 / 0.00 / 0.00 | 0.00 / 0.00 / 0.00 |
